# Excerpts of the magnetic runs: RbVPo3 (part 1 of 3)

These runs are our DFT code's, and start from VASP's structure. Unless another functional is named they are based on r²SCAN, with a Hubbard U where the polymorph has one.

The nominal charges in RbVPo3 are Rb +1, V +5 and Po -2.

Starting structure, polymorph S1, from a relaxation in r²SCAN+rVV10 that didn't meet its tolerances
atoms  volume (Å³ an atom)
10     37.096

The state that goes on, after relaxation of the cell and atoms in r²SCAN+D4, polymorph S1
state    atoms  volume (Å³ an atom)  space group  E (eV)         gap (eV)  moments (μB)
start 1  10     38.189               P-1          -113827.07554  0.055     V +1.58,+1.57 Po -0.13,-0.16,-0.08,-0.08,-0.16,-0.14

The primitive cell to which the supercells and wavevectors below refer, and its spins, polymorph S1
a =   6.6212   0.0552   0.0428  (Å; length 6.622)
b =   1.9123   7.5076   0.0091  (Å; length 7.747)
c =   1.3222   2.4726   7.7063  (Å; length 8.201)
element  fractional position   moment (μB)
V        0.7582 0.0214 0.9378  +1.58
V        0.2433 0.9803 0.0624  +1.57

Collinear spin orders in r²SCAN, polymorph S1: the lowest 14 of 17, each against parallel spins in its own supercell (rows of the matrix on the primitive cell)
supercell    spins     above parallel (meV a primitive cell)  gap (eV)
100/010/002  uddu      -55.228                                0.25
100/011/002  uudd      -48.487                                0.20
100/010/004  uuuuduud  -27.620                                0.10
100/020/001  uddu      -1.370                                 0.13
101/011/002  uddu      69.526                                 0.00
110/020/001  uudd      70.727                                 0.03
101/010/002  uudd      74.893                                 0.00
200/010/001  uddu      83.563                                 0.00
101/011/002  uudd      115.243                                0.13
101/010/002  uddu      117.322                                0.00
200/010/001  uudd      130.463                                0.00
110/020/001  uddu      151.394                                0.00
100/010/003  uuuddd    159.617                                0.01
100/010/001  ud        165.396                                0.00

The order that is called the lowest from here on, polymorph S1
uddu in 100/010/002
By total energy a primitive cell, a run in another supercell lies below it, because the two supercells' parallel starts differ by more than its lead over that run. That can come from their k-meshes, or from a parallel start trapped in a higher state, which would flatter its supercell's orders, so this order may not be the lowest.

Heisenberg fit, E = −Σ J s·s′ over pairs of unit spins within 8.25 Å, polymorph S1: 17 orders, rms energy 118.762 meV, rms miss of an order that is left out 29.700 meV
pair  distance (Å)  pairs a cell  J (meV)         error (meV)
V–V   3.44–3.45     2             43.894          3.298
V–V   6.62–6.62     2             2.550           2.364
V–V   7.42–7.42     1             not determined
V–V   7.67–7.67     2             not determined
V–V   7.75–7.75     2             not determined
V–V   8.20–8.20     2             not determined

Our DFT code, HSE06, polymorph S1, the lowest order, run in supercell 100/010/002
Crystal: 20 atoms, lattice volume = 763.779 Å³
Magnetization: 0.0000 μB (188.0000 up, 188.0000 down)
Absolute magnetization: 13.2789 μB (∫|ρ↑−ρ↓|, with the PAW one-centre terms)
E sigma→0 (E₀):  -227486.898611 eV

Our DFT code, HSE06, polymorph S1, a rival (uu in 100/010/001), run in supercell 100/010/002
Crystal: 20 atoms, lattice volume = 763.779 Å³
Magnetization: 4.0000 μB (190.0000 up, 186.0000 down)
Absolute magnetization: 13.0740 μB (∫|ρ↑−ρ↓|, with the PAW one-centre terms)
E sigma→0 (E₀):  -227486.702498 eV

That rival above the lowest order, polymorph S1. It is the closest among the orders that fit one supercell with the lowest, kept their moments before the hybrid and differ from it in the fitted pairs' alignments. The hybrid's difference is rounded to a hundredth of a meV
functional  meV a primitive cell
r²SCAN      55.228
HSE06       98.060
other orders that lie below that rival in r²SCAN and weren't run in HSE06: 3, the nearest within 6.741 meV of the lowest



The lowest order after its own relaxation in r²SCAN+D4, polymorph S1. A supercell has its own k-mesh, so this energy doesn't compare with the primitive cell's
state         atoms  volume (Å³ an atom)  space group  E (eV)         gap (eV)  moments (μB)
lowest order  20     38.124               P-1          -227654.28298  0.098     V +1.78,-1.78,-1.78,+1.78 Po |m| 0.01 to 0.16


Our DFT code, the lowest of the runs with spin–orbit coupling, polymorph S1. Fully relativistic potentials give this energy a zero of its own
Magnetization: |M| = 0.0000 μB,  M = (-0.0000, -0.0000, -0.0000) μB
E sigma→0 (E₀):  -226887.990510 eV




The lowest order's own cell after that relaxation, and its moments over 0.3 μB, polymorph S1
a =   6.1595   0.1080   0.1880  (Å; length 6.163)
b =   1.8378   7.6041   0.1262  (Å; length 7.824)
c =   0.9907  -2.4288  15.8637  (Å; length 16.079)
element  fractional position   moment (μB)
V        0.7648 0.5123 0.4638  +2.07
V        0.2194 0.9896 0.0384  -2.25
V        0.7648 0.0123 0.9638  -2.07
V        0.2194 0.4896 0.5384  +2.25

Starting structure, polymorph S11, from a relaxation in r²SCAN+rVV10 that didn't meet its tolerances
atoms  volume (Å³ an atom)
20     36.505

The state that goes on, after relaxation of the cell and atoms in r²SCAN+D4, polymorph S11
state                    atoms  volume (Å³ an atom)  space group  E (eV)         gap (eV)  moments (μB)
start 1 (stopped short)  20     36.505               P1           -227654.42462  0.0       V +1.91,+1.91,+2.09,+1.90 Po |m| 0.06 to 0.10

The primitive cell to which the supercells and wavevectors below refer, and its spins, polymorph S11
a =   7.5594   0.0000   0.0000  (Å; length 7.559)
b =  -2.8319   9.0318   0.0000  (Å; length 9.465)
c =  -3.1603  -2.3125  10.6935  (Å; length 11.388)
element  fractional position   moment (μB)
V        0.7780 0.5677 0.9933  +1.91
V        0.2711 0.0730 0.4716  +1.91
V        0.9957 0.8073 0.2276  +2.09
V        0.4952 0.3125 0.7325  +1.91









The lowest order after its own relaxation in r²SCAN+D4, polymorph S11. A supercell has its own k-mesh, so this energy doesn't compare with the primitive cell's
state         atoms  volume (Å³ an atom)  space group  E (eV)         gap (eV)  moments (μB)
lowest order  60     37.425               P1           -682965.37644  0.058     V |m| 2.09 to 2.27 Po |m| 0.05 to 0.13


Our DFT code, the lowest of the runs with spin–orbit coupling, polymorph S11. Fully relativistic potentials give this energy a zero of its own
Magnetization: |M| = 8.5590 μB,  M = (-0.0363, +6.1066, +5.9970) μB
E sigma→0 (E₀):  -680666.553777 eV





Our DFT code, HSE06+D4, polymorph S11: the lowest order once more, with slower mixing, since none of the final hybrid runs ended in it. It is on the structure that r²SCAN+D4 relaxed, at 500 eV and on a 2×1×1 k-mesh
Crystal: 60 atoms, lattice volume = 2245.475 Å³
Magnetization: 6.9956 μB (567.4978 up, 560.5022 down)
Absolute magnetization: 35.3068 μB (∫|ρ↑−ρ↓|, with the PAW one-centre terms)
E sigma→0 (E₀):  -682482.650708 eV
gap on that mesh (eV): 0.000
element  moment in r²SCAN (μB)  in HSE06 (μB)
V        +2.09                  +2.11
V        +2.10                  +2.28
V        +2.27                  +0.29
V        +2.13                  +2.22
V        -2.14                  -2.19
V        -2.08                  -2.19
V        +2.17                  +2.27
V        -2.17                  -2.15
V        +2.12                  +2.06
V        +2.22                  +2.36
V        -2.19                  -2.32
V        +2.23                  +2.24
runs in which some moments turned over or changed size, to under a third, and which so ended in another state than they started in: this one

Starting structure, polymorph S2, from a relaxation in r²SCAN+rVV10 that didn't meet its tolerances
atoms  volume (Å³ an atom)
20     37.354

The state that goes on, after relaxation of the cell and atoms in r²SCAN+D4, polymorph S2
state                    atoms  volume (Å³ an atom)  space group  E (eV)         gap (eV)  moments (μB)
start 1 (stopped short)  20     37.354               P1           -227654.18252  0.053     V +1.57,+0.73,+1.48,+1.61 Po |m| 0.06 to 0.10

The primitive cell to which the supercells and wavevectors below refer, and its spins, polymorph S2
a =   7.6467  -0.0032   0.0168  (Å; length 7.647)
b =   3.8107   8.7531  -0.1130  (Å; length 9.547)
c =  -3.8401   2.7974  11.1124  (Å; length 12.085)
element  fractional position   moment (μB)
V        0.9508 0.0127 0.9801  +1.57
V        0.4850 0.5354 0.4807  +0.73
V        0.7373 0.2729 0.7282  +1.48
V        0.1858 0.7934 0.2324  +1.61



Heisenberg fit, E = −Σ J s·s′ over pairs of unit spins within 9.0 Å, polymorph S2: 2 orders, rms energy 18.280 meV, rms miss of an order that is left out 14.904 meV
pair  distance (Å)  pairs a cell  J (meV)         error (meV)
V–V   3.08–3.08     1             not determined
V–V   3.21–3.22     2             not determined
V–V   3.26–3.26     1             not determined
V–V   6.28–6.28     1             not determined
V–V   6.32–6.32     1             not determined
V–V   6.42–6.42     1             not determined
V–V   6.46–6.46     1             not determined
V–V   7.65–7.65     4             -2.120          1.211
V–V   7.96–7.96     1             not determined
V–V   8.01–8.01     1             not determined
V–V   8.24–8.25     2             not determined
V–V   8.28–8.28     1             not determined
V–V   8.31–8.31     1             not determined
V–V   8.42–8.43     2             not determined
V–V   8.52–8.52     1             not determined
V–V   8.55–8.57     3             not determined
V–V   8.60–8.60     1             not determined
V–V   8.62–8.62     1             not determined
V–V   8.73–8.73     2             not determined
V–V   8.84–8.84     2             not determined
V–V   8.86–8.87     3             not determined
V–V   8.88–8.89     1             not determined




No Monte Carlo for polymorph S2, as the fit doesn't determine the couplings: it has under four orders
range of the orders' energies, a spin, over k_B (K): 71.2

The lowest order after its own relaxation in r²SCAN+D4, polymorph S2. A supercell has its own k-mesh, so this energy doesn't compare with the primitive cell's
state         atoms  volume (Å³ an atom)  space group  E (eV)         gap (eV)  moments (μB)
lowest order  40     38.13                P1           -455310.19363  0.292     V +1.92,-2.08,-2.05,-2.18,-1.92,+2.08,+2.05,+2.18 Po |m| 0.01 to 0.14


Our DFT code, the lowest of the runs with spin–orbit coupling, polymorph S2. Fully relativistic potentials give this energy a zero of its own
Magnetization: |M| = 0.0000 μB,  M = (+0.0000, +0.0000, -0.0000) μB
E sigma→0 (E₀):  -453777.573019 eV


